# A search for the first reaction for F1-1: Ba12Zr2Ti2Si3Ge3Pb2O36

Its self-consistent runs, the preliminary ones and those for corrections included. Energies and band edges depend on the cutoff and k-points, and different programs and functionals share no zero
| Program | Functional | Cutoff (eV) | Cell | Å³/atom | k-points | Energy (eV) | Pressure (GPa) | Largest force (eV/Å) |
| --- | --- | --- | --- | --- | --- | --- | --- | --- |
| VASP | r2scan+rvv10 (spin) | 500 | Ba4Ge8O20 | 12.333 | 7 | −405.92536 |  | 0.2115 |
| VASP | r2scan+rvv10 | 600 | Ba4Ge8O20 | 12.179 | 6 | −406.00955 | −0.090 | 0.0362 |
| VASP | r2scan+rvv10 | 600 | Ba4Ge8O20 | 12.179 | 20 | −406.02058 | −0.094 | 0.0367 |
| VASP | r2scan+rvv10 (spin) | 500 | Ba8Si4O16 | 16.029 | 6 | −438.99417 |  | 0.0820 |
| VASP | r2scan+rvv10 | 600 | Ba8Si4O16 | 15.754 | 5 | −439.03793 | −0.018 | 0.0126 |
| VASP | r2scan+rvv10 | 600 | Ba8Si4O16 | 15.754 | 16 | −439.04045 | 0.002 | 0.0135 |
| VASP | r2scan+rvv10 (spin) | 500 | Ba1Ti1O3 | 13.040 | 16 | −77.00725 |  | 0.0569 |
| VASP | r2scan+rvv10 | 600 | Ba1Ti1O3 | 12.866 | 12 | −77.02328 | 0.108 | 0.0233 |
| VASP | r2scan+rvv10 | 600 | Ba1Ti1O3 | 12.866 | 58 | −77.02735 | 0.085 | 0.0378 |
| VASP | r2scan+rvv10 (spin) | 500 | Ba2Zr1Pb1O6 | 15.325 | 4 | −197.50011 |  | 0.0809 |
| VASP | r2scan+rvv10 | 600 | Ba2Zr1Pb1O6 | 15.136 | 4 | −197.52845 | 0.072 | 0.0059 |
| VASP | r2scan+rvv10 | 600 | Ba2Zr1Pb1O6 | 15.136 | 10 | −197.53703 | 0.057 | 0.0057 |
| VASP | r2scan+rvv10 (spin) | 500 | Ba4Ti2Si4O16 | 14.713 | 7 | −353.01723 |  | 0.1326 |
| VASP | r2scan+rvv10 | 600 | Ba4Ti2Si4O16 | 14.485 | 5 | −353.08670 | 0.007 | 0.0347 |
| VASP | r2scan+rvv10 | 600 | Ba4Ti2Si4O16 | 14.485 | 12 | −353.08763 | −0.016 | 0.0356 |
| VASP | r2scan+rvv10 (spin) | 500 | Ba4Ge4O12 | 17.052 | 8 | −282.76297 |  | 0.2383 |
| VASP | r2scan+rvv10 | 600 | Ba4Ge4O12 | 16.795 | 6 | −282.80753 | −0.051 | 0.0197 |
| VASP | r2scan+rvv10 | 600 | Ba4Ge4O12 | 16.795 | 22 | −282.80870 | −0.107 | 0.0203 |
| VASP | r2scan+rvv10 (spin) | 500 | Ba2Pb2O6 | 15.855 | 8 | −220.21707 |  | 0.0173 |
| VASP | r2scan+rvv10 | 600 | Ba2Pb2O6 | 15.652 | 8 | −220.22724 | 0.029 | 0.0036 |
| VASP | r2scan+rvv10 | 600 | Ba2Pb2O6 | 15.652 | 27 | −220.23679 | 0.024 | 0.0059 |
| VASP | r2scan+rvv10 (spin) | 500 | Ba6Si6O18 | 17.164 | 6 | −418.35463 |  | 0.1394 |
| VASP | r2scan+rvv10 | 600 | Ba6Si6O18 | 16.892 | 4 | −418.39605 | −0.021 | 0.0044 |
| VASP | r2scan+rvv10 | 600 | Ba6Si6O18 | 16.892 | 17 | −418.39730 | −0.021 | 0.0044 |
| VASP | r2scan+rvv10 (spin) | 500 | Ba3Zr2Pb1O9 | 15.170 | 6 | −284.82889 |  | 0.2131 |
| VASP | r2scan+rvv10 | 600 | Ba3Zr2Pb1O9 | 15.007 | 6 | −284.88534 | 0.060 | 0.0119 |
| VASP | r2scan+rvv10 | 600 | Ba3Zr2Pb1O9 | 15.007 | 17 | −284.89422 | 0.045 | 0.0168 |
| VASP | r2scan+rvv10 | 600 | O1H2 | 650.000 | 1 | −15.06425 | −0.002 | 0.0013 |
| VASP | r2scan+rvv10 | 600 | O1H2 | 650.000 | 1 | −15.06426 | −0.002 | 0.0012 |
| VASP | r2scan+rvv10 (spin) | 500 | H24O12 | 7.553 | 6 | −189.25167 |  | 0.1471 |
| VASP | r2scan+rvv10 | 600 | H24O12 | 7.623 | 6 | −189.36404 | 0.038 | 0.0118 |
| VASP | r2scan+rvv10 | 600 | H24O12 | 7.623 | 16 | −189.36405 | −0.232 | 0.0119 |
| VASP | r2scan+rvv10 (spin) | 500 | H24O12 | 7.799 | 6 | −189.14530 |  | 0.1302 |
| VASP | r2scan+rvv10 | 600 | H24O12 | 7.701 | 6 | −189.29032 | 0.011 | 0.0062 |
| VASP | r2scan+rvv10 | 600 | H24O12 | 7.701 | 18 | −189.29003 | −0.193 | 0.0065 |
| VASP | r2scan+rvv10 (spin) | 500 | H8O4 | 6.227 | 12 | −63.04217 |  | 0.1829 |
| VASP | r2scan+rvv10 | 600 | H8O4 | 6.064 | 12 | −63.09340 | 0.126 | 0.0226 |
| VASP | r2scan+rvv10 | 600 | H8O4 | 6.064 | 40 | −63.09294 | −0.169 | 0.0225 |
| VASP | r2scan+rvv10 (spin) | 500 | Ba2Ge2H4O8 | 13.048 | 14 | −173.35814 |  | 0.2990 |
| VASP | r2scan+rvv10 | 600 | Ba2Ge2H4O8 | 12.863 | 14 | −173.40331 | 0.102 | 0.0370 |
| VASP | r2scan+rvv10 | 600 | Ba2Ge2H4O8 | 12.863 | 63 | −173.40348 | −0.042 | 0.0373 |
| VASP | r2scan+rvv10 (spin) | 500 | Ba3Ge12O27 | 13.409 | 6 | −488.62802 |  | 0.2541 |
| VASP | r2scan+rvv10 | 600 | Ba3Ge12O27 | 13.203 | 6 | −488.77011 | 0.103 | 0.0194 |
| VASP | r2scan+rvv10 | 600 | Ba3Ge12O27 | 13.203 | 11 | −488.77298 | −0.077 | 0.0207 |
| VASP | r2scan+rvv10 (spin) | 500 | Ba2Pb2O6 | 15.847 | 10 | −220.20980 |  | 0.0845 |
| VASP | r2scan+rvv10 | 600 | Ba2Pb2O6 | 15.645 | 10 | −220.22700 | 0.069 | 0.0087 |
| VASP | r2scan+rvv10 | 600 | Ba2Pb2O6 | 15.645 | 39 | −220.23653 | 0.077 | 0.0136 |
| VASP | r2scan+rvv10 (spin) | 500 | Pb4Ge4O16 | 11.527 | 8 | −403.43914 |  | 0.1100 |
| VASP | r2scan+rvv10 | 600 | Pb4Ge4O16 | 11.443 | 8 | −403.47643 | 0.016 | 0.0151 |
| VASP | r2scan+rvv10 | 600 | Pb4Ge4O16 | 11.443 | 24 | −403.49302 | 0.054 | 0.0206 |
| VASP | r2scan+rvv10 (spin) | 500 | Ba4Pb4H24O24 | 10.979 | 6 | −630.96522 |  | 0.2103 |
| VASP | r2scan+rvv10 | 600 | Ba4Pb4H24O24 | 10.567 | 4 | −631.21991 | −0.061 | 0.0277 |
| VASP | r2scan+rvv10 | 600 | Ba4Pb4H24O24 | 10.567 | 14 | −631.22213 | −0.091 | 0.0269 |
| VASP | r2scan+rvv10 (spin) | 500 | Ba2Zr1Ti1O6 | 13.719 | 8 | −164.36157 |  | 0.0161 |
| VASP | r2scan+rvv10 | 600 | Ba2Zr1Ti1O6 | 13.629 | 4 | −164.37393 | 0.035 | 0.0001 |
| VASP | r2scan+rvv10 | 600 | Ba2Zr1Ti1O6 | 13.629 | 10 | −164.38678 | 0.005 | 0.0005 |
| VASP | r2scan+rvv10 (spin) | 500 | Pb4O8 | 13.766 | 12 | −280.52126 |  | 0.0441 |
| VASP | r2scan+rvv10 | 600 | Pb4O8 | 13.588 | 16 | −280.52996 | −0.017 | 0.0040 |
| VASP | r2scan+rvv10 | 600 | Pb4O8 | 13.588 | 63 | −280.52738 | −0.116 | 0.0038 |
| VASP | r2scan+rvv10 (spin) | 500 | Ba2Zr2O6 | 14.837 | 6 | −174.64725 |  | 0.0033 |
| VASP | r2scan+rvv10 | 600 | Ba2Zr2O6 | 14.758 | 6 | −174.67862 | 0.031 | 0.0013 |
| VASP | r2scan+rvv10 | 600 | Ba2Zr2O6 | 14.758 | 18 | −174.68770 | −0.022 | 0.0007 |
